# A search for the first reaction for F1-1: SmMgScInF11

Its self-consistent runs, the preliminary ones and those for corrections included. Energies and band edges depend on the cutoff and k-points, and different programs and functionals share no zero
| Program | Functional | Cutoff (eV) | Cell | Å³/atom | k-points | Energy (eV) | Pressure (GPa) | Largest force (eV/Å) |
| --- | --- | --- | --- | --- | --- | --- | --- | --- |
| VASP | r2scan+rvv10 (spin) | 500 | Mg2F4 | 10.788 | 20 | −42.61829 |  | 0.0567 |
| VASP | r2scan+rvv10 | 600 | Mg2F4 | 10.663 | 16 | −42.62235 | −0.072 | 0.0026 |
| VASP | r2scan+rvv10 | 600 | Mg2F4 | 10.663 | 63 | −42.62247 | −0.071 | 0.0030 |
| VASP | r2scan+rvv10 (spin, 4f in the core) | 500 | Sm4F12 | 12.897 | 10 | −224.14720 |  | 0.0607 |
| VASP | r2scan+rvv10 (4f in the core) | 600 | Sm4F12 | 12.685 | 9 | −224.14109 | 0.087 | 0.0051 |
| VASP | r2scan+rvv10 (4f in the core) | 600 | Sm4F12 | 12.685 | 24 | −224.14119 | 0.059 | 0.0050 |
| VASP | r2scan+rvv10 (spin) | 500 | Sc1F6In1 | 15.973 | 10 | −81.02735 |  | 0.0714 |
| VASP | r2scan+rvv10 | 600 | Sc1F6In1 | 13.878 | 6 | −81.07541 | 0.000 | 0.0016 |
| VASP | r2scan+rvv10 | 600 | Sc1F6In1 | 13.975 | 6 | −81.07574 | 0.011 | 0.0020 |
| VASP | r2scan+rvv10 | 600 | Sc1F6In1 | 13.975 | 36 | −81.07621 | −0.031 | 0.0010 |
| VASP | r2scan+rvv10 (spin) | 500 | In4F12 | 11.541 | 10 | −167.97081 |  | 0.0857 |
| VASP | r2scan+rvv10 | 600 | In4F12 | 11.228 | 10 | −167.97014 | −0.034 | 0.0046 |
| VASP | r2scan+rvv10 | 600 | In4F12 | 11.228 | 30 | −167.97254 | −0.008 | 0.0065 |
| VASP | r2scan+rvv10 (spin) | 500 | Sc2F6 | 16.344 | 10 | −78.19712 |  | 0.0043 |
| VASP | r2scan+rvv10 | 600 | Sc2F6 | 14.104 | 6 | −78.24207 | −0.110 | 0.0072 |
| VASP | r2scan+rvv10 | 600 | Sc2F6 | 14.142 | 6 | −78.24328 | −0.002 | 0.0001 |
| VASP | r2scan+rvv10 | 600 | Sc2F6 | 14.142 | 32 | −78.24263 | 0.025 | 0.0001 |
| VASP | r2scan+rvv10 (spin) | 500 | In2F6 | 14.579 | 10 | −83.92895 |  | 0.0014 |
| VASP | r2scan+rvv10 | 600 | In2F6 | 13.988 | 6 | −83.92768 | −0.012 | 0.0068 |
| VASP | r2scan+rvv10 | 600 | In2F6 | 13.988 | 28 | −83.92786 | −0.017 | 0.0053 |
| VASP | r2scan+rvv10 (spin) | 500 | O4F2 | 14.758 | 31 | −28.83843 |  | 0.2296 |
| VASP | r2scan+rvv10 | 600 | O4F2 | 12.356 | 26 | −28.93043 | −0.020 | 0.0296 |
| VASP | r2scan+rvv10 | 600 | O4F2 | 12.368 | 31 | −28.93085 | 0.002 | 0.0223 |
| VASP | r2scan+rvv10 | 600 | O4F2 | 12.368 | 158 | −28.93089 | −0.057 | 0.0213 |
| VASP | r2scan+rvv10 (spin) | 500 | In4O2F8 | 11.620 | 13 | −159.92667 |  | 0.0767 |
| VASP | r2scan+rvv10 | 600 | In4O2F8 | 11.473 | 12 | −159.90175 | −0.027 | 0.0063 |
| VASP | r2scan+rvv10 | 600 | In4O2F8 | 11.473 | 44 | −159.90350 | −0.039 | 0.0057 |
| VASP | r2scan+rvv10 (spin) | 500 | Mg2F4 | 10.794 | 15 | −42.63151 |  | 0.0286 |
| VASP | r2scan+rvv10 | 600 | Mg2F4 | 10.663 | 12 | −42.62252 | −0.068 | 0.0003 |
| VASP | r2scan+rvv10 | 600 | Mg2F4 | 10.663 | 42 | −42.62253 | −0.066 | 0.0005 |
| VASP | r2scan+rvv10 (spin) | 500 | In12O8F20 | 11.695 | 6 | −471.14011 |  | 0.1074 |
| VASP | r2scan+rvv10 | 600 | In12O8F20 | 11.538 | 4 | −471.05534 | 0.016 | 0.0112 |
| VASP | r2scan+rvv10 | 600 | In12O8F20 | 11.538 | 18 | −471.07172 | −0.029 | 0.0119 |
